# Charges and bonding: Ti2Si3Se9O, polymorph S2

Calculated with VASP (r²SCAN+rVV10, r²SCAN and HSE06).

The nominal charges in Ti2Si3Se9O are Ti +4, Si +4, Se -2 and O -2.

Charges and bonding of Ti2Si3Se9O in polymorph S2
Structure: S2 (P1), 45 atoms
Method: Bader basins of the density in r²SCAN with rVV10, by critic2

Bader charges (e) and basin volumes (Å³), as each element's mean (± is the change with lighter settings and to HSE06, and at least 0.01)
Ti: +1.66 ± 0.05, nominal charge +4, volume 10.0, sites from +1.65 to +1.67
Si: +2.30 ± 0.01, nominal charge +4, volume 7.8, sites from +2.06 to +2.77
Se: -0.95 ± 0.01, nominal charge -2, volume 33.1, sites from -1.12 to -0.71
O: -1.64 ± 0.01, nominal charge -2, volume 18.7, sites from -1.65 to -1.63
Nominal charges are assumed with the formula, for every polymorph alike, and need not be this structure's oxidation states

Hirshfeld charges (e), as each element's mean
Ti +0.25, Si +0.26, Se -0.11, O -0.26

Least density on the line between neighbours (e/Å³), as a mean, with their mean distance and the ELF there
Si–O: 1.01 at 1.64 Å, ELF 0.77
Si–Se: 0.63 at 2.29 Å, ELF 0.90
Ti–Se: 0.40 at 2.59 Å, ELF 0.34
Only the outer shell of Si counts in this ELF, which raises it beside that element even where a bond is ionic. A high value there doesn't show covalent bonding.

Range of the smooth density's electrostatic energy at the nuclei, among each element's sites (eV; not core levels: no exchange, correlation or one-centre terms)
Ti 0.60, Si 0.72, Se 1.69, O 0.33

Wall time and hardware
Rough PBE steps, only to start the orbitals (for the charges), in VASP at 600 eV, 45 atoms of S2 (P1), 8 k-points, 188 bands: 303 s on 16 CPU cores (AMD EPYC)
r²SCAN+rVV10, self-consistent (for the charges), in VASP at 600 eV, 45 atoms of S2 (P1), 8 k-points, 188 bands: 680 s on 16 CPU cores (AMD EPYC)
r²SCAN+rVV10, ELF of converged orbitals (for the charges), in VASP at 600 eV, 45 atoms of S2 (P1), 8 k-points, 188 bands: 16 s on 16 CPU cores (AMD EPYC)
Rough PBE steps, only to start the orbitals (for the charges' error bars), in VASP at 500 eV, 45 atoms of S2 (P1), 3 k-points, 185 bands: 130 s on 16 CPU cores (Intel(R) Xeon(R) Processor)
r²SCAN, self-consistent (for the charges' error bars), in VASP at 500 eV, 45 atoms of S2 (P1), 3 k-points, 185 bands: 258 s on 16 CPU cores (Intel(R) Xeon(R) Processor)
HSE06, self-consistent from converged r²SCAN orbitals (for the charges' error bars), in VASP at 500 eV, 45 atoms of S2 (P1), 3 k-points, 192 bands: 2285 s on 16 CPU cores (Intel(R) Xeon(R) Processor)
Bader basins in critic2, 45 atoms of S2 (P1), grid 54×216×320: 13.5 s with 16 CPU threads (AMD EPYC)
Hirshfeld charges in critic2, 45 atoms of S2 (P1), grid 54×216×320: 23.1 s with 16 CPU threads (AMD EPYC)
